# A search for the easiest hydrolysis for F3-15: ZnFeNiI6

Its self-consistent runs, the preliminary ones and those for corrections included. Energies and band edges depend on the cutoff and k-points, and different programs and functionals share no zero
| Program | Functional | Cutoff (eV) | Cell | Å³/atom | k-points | Energy (eV) | Pressure (GPa) | Largest force (eV/Å) |
| --- | --- | --- | --- | --- | --- | --- | --- | --- |
| VASP | r2scan+rvv10 (spin) | 500 | Fe2I4 | 43.465 | 6 | −129.61739 |  | 0.1242 |
| VASP | r2scan+rvv10 (spin) | 600 | Fe2I4 | 36.741 | 6 | −129.87530 | −0.025 | 0.0017 |
| VASP | r2scan+rvv10 (spin) | 600 | Fe2I4 | 36.615 | 6 | −129.87542 | 0.017 | 0.0024 |
| VASP | r2scan+rvv10 | 500 | Fe2I4 | 36.615 | 8 | −125.09241 |  | 1.5172 |
| VASP | r2scan+rvv10 (spin) | 500 | Fe2I4 | 36.615 | 8 | −129.78025 |  | 0.0238 |
| VASP | r2scan+rvv10 (spin) | 500 | Fe2I4 | 36.615 | 8 | −129.34293 |  | 0.2015 |
| VASP | r2scan+rvv10 (spin) | 500 | Fe4I8 | 36.615 | 8 | −259.59832 |  | 0.0259 |
| VASP | r2scan+rvv10 (spin) | 500 | Fe2I4 | 36.615 | 12 | −129.78137 |  | 0.0242 |
| VASP | r2scan+rvv10 (spin) | 500 | Fe4I8 | 36.615 | 10 | −258.79277 |  | 0.6674 |
| VASP | r2scan+rvv10 (spin) | 500 | Fe2I4 | 36.615 | 11 | −129.77487 |  | 0.0197 |
| VASP | r2scan+rvv10 (spin) | 500 | Fe4I8 | 36.615 | 6 | −259.57668 |  | 0.0182 |
| VASP | r2scan+rvv10 (spin) | 500 | Fe2I4 | 36.615 | 8 | −129.77435 |  | 0.0204 |
| VASP | r2scan+rvv10 (spin) | 600 | Fe4I8 | 36.615 | 21 | −259.84224 | −0.107 | 0.0173 |
| VASP | r2scan+rvv10 (spin) | 500 | Fe2I4 | 43.465 | 15 | −129.62694 |  | 0.1186 |
| VASP | r2scan+rvv10 (spin) | 500 | Fe2I4 | 43.465 | 15 | −129.21997 |  | 0.0647 |
| VASP | r2scan+rvv10 (spin) | 500 | Fe4I8 | 43.465 | 18 | −258.47339 |  | 0.6695 |
| VASP | r2scan+rvv10 (spin) | 500 | Fe2I4 | 43.465 | 17 | −129.62748 |  | 0.1183 |
| VASP | r2scan+rvv10 (spin) | 500 | Ni1I2 | 31.645 | 10 | −62.00723 |  | 0.0360 |
| VASP | r2scan+rvv10 (spin) | 600 | Ni1I2 | 30.283 | 8 | −62.02016 | −0.007 | 0.0027 |
| VASP | r2scan+rvv10 (spin) | 600 | Ni1I2 | 29.534 | 10 | −62.05691 | 0.017 | 0.0041 |
| VASP | r2scan+rvv10 (spin) | 600 | Ni1I2 | 29.534 | 35 | −62.05721 | 0.094 | 0.0042 |
| VASP | r2scan+rvv10 | 500 | Ni1I2 | 29.534 | 16 | −61.14193 |  | 0.2919 |
| VASP | r2scan+rvv10 (spin) | 500 | Ni1I2 | 29.534 | 16 | −62.02269 |  | 0.0076 |
| VASP | r2scan+rvv10 (spin) | 500 | Ni2I4 | 29.534 | 20 | −123.99535 |  | 0.0315 |
| VASP | r2scan+rvv10 (spin) | 500 | Ni2I4 | 29.534 | 10 | −124.07181 |  | 0.0056 |
| VASP | r2scan+rvv10 (spin) | 500 | Ni1I2 | 29.534 | 20 | −62.02519 |  | 0.0069 |
| VASP | r2scan+rvv10 (spin) | 500 | Ni2I4 | 29.534 | 21 | −124.01363 |  | 0.0403 |
| VASP | r2scan+rvv10 (spin) | 600 | Ni2I4 | 29.534 | 20 | −124.13534 | 0.014 | 0.0090 |
| VASP | r2scan+rvv10 (spin) | 500 | Zn16I32 | 40.875 | 3 | −946.56998 |  | 0.0246 |
| VASP | r2scan+rvv10 | 600 | Zn16I32 | 37.110 | 3 | −947.02758 | 0.010 | 0.0021 |
| VASP | r2scan+rvv10 | 600 | Zn16I32 | 37.110 | 5 | −947.13273 | −0.061 | 0.0105 |
| VASP | r2scan+rvv10 | 600 | O1H2 | 650.000 | 1 | −15.06425 | −0.002 | 0.0013 |
| VASP | r2scan+rvv10 | 600 | O1H2 | 650.000 | 1 | −15.06426 | −0.002 | 0.0012 |
| VASP | r2scan+rvv10 | 600 | H1I1 | 975.000 | 1 | −27.42245 | 0.003 | 0.0047 |
| VASP | r2scan+rvv10 | 600 | H1I1 | 975.000 | 1 | −27.42405 | −0.000 | 0.0124 |
| VASP | r2scan+rvv10 (spin) | 500 | Fe1Ni3 | 10.813 | 10 | −52.76735 |  | 0.0000 |
| VASP | r2scan+rvv10 (spin) | 600 | Fe1Ni3 | 10.695 | 19 | −52.90986 | 0.024 | 0.0000 |
| VASP | r2scan+rvv10 | 500 | Fe1Ni3 | 10.695 | 35 | −50.69726 |  | 0.0000 |
| VASP | r2scan+rvv10 (spin) | 500 | Fe1Ni3 | 10.695 | 35 | −52.76641 |  | 0.0000 |
| VASP | r2scan+rvv10 (spin) | 500 | Fe2Ni6 | 10.695 | 20 | −104.38505 |  | 0.0000 |
| VASP | r2scan+rvv10 (spin) | 500 | Fe1Ni3 | 10.695 | 40 | −52.76762 |  | 0.0000 |
| VASP | r2scan+rvv10 (spin) | 500 | Fe2Ni6 | 10.695 | 56 | −104.63526 |  | 0.0000 |
| VASP | r2scan+rvv10 (spin) | 500 | Fe1Ni3 | 10.695 | 44 | −52.76499 |  | 0.0000 |
| VASP | r2scan+rvv10 (spin) | 500 | Fe2Ni6 | 10.695 | 58 | −104.51468 |  | 0.0000 |
| VASP | r2scan+rvv10 (spin) | 600 | Fe1Ni3 | 10.695 | 110 | −52.90648 | 0.430 | 0.0000 |
| VASP | r2scan+rvv10 (spin) | 500 | Fe2H2O4 | 8.320 | 20 | −71.53694 |  | 0.0979 |
| VASP | r2scan+rvv10 (spin) | 600 | Fe2H2O4 | 8.322 | 20 | −71.67194 | −0.085 | 0.0086 |
| VASP | r2scan+rvv10 (spin) | 600 | Fe2H2O4 | 8.322 | 84 | −71.67266 | −0.097 | 0.0072 |
| VASP | r2scan+rvv10 | 500 | Fe2H2O4 | 8.322 | 36 | −68.78012 |  | 0.9337 |
| VASP | r2scan+rvv10 (spin) | 500 | Fe2H2O4 | 8.322 | 36 | −71.53951 |  | 0.0467 |
| VASP | r2scan+rvv10 (spin) | 500 | Fe2H2O4 | 8.322 | 36 | −72.09622 |  | 0.3359 |
| VASP | r2scan+rvv10 (spin) | 500 | Fe4H4O8 | 8.322 | 26 | −143.74778 |  | 0.3578 |
| VASP | r2scan+rvv10 (spin) | 500 | Fe4H4O8 | 8.322 | 22 | −143.39497 |  | 0.2222 |
| VASP | r2scan+rvv10 (spin) | 500 | Fe4H4O8 | 8.322 | 22 | −143.97232 |  | 0.5197 |
| VASP | r2scan+rvv10 (spin) | 500 | Fe4H4O8 | 8.322 | 25 | −143.68584 |  | 0.4401 |
| VASP | r2scan+rvv10 (spin) | 500 | Fe2H2O4 | 8.322 | 36 | −71.53782 |  | 0.0467 |
| VASP | r2scan+rvv10 (spin) | 500 | Fe4H4O8 | 8.322 | 26 | −143.73524 |  | 0.3831 |
| VASP | r2scan+rvv10 (spin) | 600 | Fe2H2O4 | 8.154 | 16 | −72.27920 | −0.005 | 0.0033 |
| VASP | r2scan+rvv10 (spin) | 500 | Ni1I2 | 30.464 | 12 | −62.01388 |  | 0.0342 |
| VASP | r2scan+rvv10 (spin) | 600 | Ni1I2 | 29.990 | 7 | −62.04809 | 0.001 | 0.0044 |
| VASP | r2scan+rvv10 | 500 | Ni1I2 | 29.990 | 12 | −61.15229 |  | 0.3472 |
| VASP | r2scan+rvv10 (spin) | 500 | Ni1I2 | 29.990 | 12 | −62.01650 |  | 0.0013 |
| VASP | r2scan+rvv10 (spin) | 500 | Ni2I4 | 29.990 | 13 | −123.99461 |  | 0.0367 |
| VASP | r2scan+rvv10 (spin) | 500 | Ni1I2 | 29.990 | 14 | −62.02180 |  | 0.0001 |
| VASP | r2scan+rvv10 (spin) | 500 | Ni2I4 | 29.990 | 7 | −124.05847 |  | 0.0094 |
| VASP | r2scan+rvv10 (spin) | 500 | Ni2I4 | 29.990 | 16 | −123.99955 |  | 0.0408 |
| VASP | r2scan+rvv10 (spin) | 600 | Ni2I4 | 29.990 | 19 | −124.12655 | −0.175 | 0.0134 |
| VASP | r2scan+rvv10 (spin) | 500 | Ni1H2O2 | 7.619 | 24 | −36.34385 |  | 0.0126 |
| VASP | r2scan+rvv10 (spin) | 600 | Ni1H2O2 | 7.476 | 17 | −36.38230 | 0.137 | 0.0031 |
| VASP | r2scan+rvv10 | 500 | Ni1H2O2 | 7.476 | 24 | −34.65247 |  | 0.9425 |
| VASP | r2scan+rvv10 (spin) | 500 | Ni1H2O2 | 7.476 | 24 | −36.34606 |  | 0.0670 |
| VASP | r2scan+rvv10 (spin) | 500 | Ni2H4O4 | 7.476 | 25 | −72.67765 |  | 0.0875 |
| VASP | r2scan+rvv10 (spin) | 500 | Ni2H4O4 | 7.476 | 14 | −72.69544 |  | 0.0644 |
| VASP | r2scan+rvv10 (spin) | 600 | Ni1H2O2 | 7.476 | 80 | −36.38268 | −0.021 | 0.0042 |
